# A pull to the peak of the stress for S4: Y2V4Cu3O16

Its self-consistent runs, the preliminary ones and those for corrections included. Energies and band edges depend on the cutoff and k-points, and different programs and functionals share no zero. A gap that is reported also takes in k-points off these meshes
| Program | Functional | Cutoff (eV) | Cell | Å³/atom | k-points | Energy (eV) | Band edges on its mesh (eV) | Pressure (GPa) | Largest force (eV/Å) |
| --- | --- | --- | --- | --- | --- | --- | --- | --- | --- |
| Our DFT code | r2scan+rvv10 (spin) | 500 | Y2Cu3V4O16 | 11.597 | 22 | −48384.67876 | 8.2717 9.1776 | −0.190 | 0.1432 |
| Our DFT code | r2scan+rvv10 (spin) | 500 | Y2Cu3V4O16 | 11.581 | 42 | −48384.68369 | 8.3161 9.2142 | −0.000 | 0.0082 |
| Our DFT code | r2scan+rvv10 (spin) | 500 | Y2Cu3V4O16 | 11.581 | 100 | −48384.68368 | 8.3162 9.2134 | −0.000 | 0.0082 |
| Our DFT code | r2scan+rvv10 (spin) | 500 | Y2Cu3V4O16 | 11.581 | 82 | −48384.68370 | 8.3177 9.2134 | −0.000 | 0.0082 |
| Our DFT code | r2scan+rvv10 (spin) | 500 | Y2Cu3V4O16 | 11.631 | 64 | −48384.67183 | 8.2586 9.1277 | −0.441 | 0.0011 |
| Our DFT code | r2scan+rvv10 (spin) | 500 | Y2Cu3V4O16 | 11.748 | 64 | −48384.65371 | 8.0915 8.9699 | −1.650 | 0.0009 |
| Our DFT code | r2scan+rvv10 (spin) | 500 | Y2Cu3V4O16 | 11.748 | 64 | −48384.64866 | 8.0757 8.9596 | −1.858 | 0.0007 |
| Our DFT code | r2scan+rvv10 (spin) | 500 | Y2Cu3V4O16 | 11.630 | 64 | −48384.66299 | 8.2564 9.1326 | −0.433 | 0.0016 |
| Our DFT code | r2scan+rvv10 (spin) | 500 | Y2Cu3V4O16 | 11.630 | 64 | −48384.66141 | 8.2657 9.1228 | −0.438 | 0.0012 |
| Our DFT code | r2scan+rvv10 (spin) | 500 | Y2Cu3V4O16 | 11.630 | 64 | −48384.65960 | 8.2763 9.1292 | −0.420 | 0.0020 |
| Our DFT code | r2scan+rvv10 (spin) | 500 | Y2Cu3V4O16 | 11.629 | 64 | −48384.67224 | 8.2578 9.1305 | −0.419 | 0.0012 |
| Our DFT code | r2scan+rvv10 (spin) | 500 | Y2Cu3V4O16 | 11.768 | 64 | −48384.50798 | 8.0976 8.8718 | −1.472 | 0.0022 |
| Our DFT code | r2scan+rvv10 (spin) | 500 | Y2Cu3V4O16 | 11.780 | 64 | −48384.50830 | 8.0807 8.8561 | −1.597 | 0.0010 |
| Our DFT code | r2scan+rvv10 (spin) | 500 | Y2Cu3V4O16 | 11.966 | 64 | −48384.06837 | 7.7983 8.5384 | −2.077 | 0.0013 |
| Our DFT code | r2scan+rvv10 (spin) | 500 | Y2Cu3V4O16 | 11.990 | 64 | −48384.07130 | 7.7606 8.5084 | −2.264 | 0.0086 |
| Our DFT code | r2scan+rvv10 (spin) | 500 | Y2Cu3V4O16 | 12.183 | 64 | −48383.62642 | 7.5880 8.2935 | −1.784 | 0.0085 |
| Our DFT code | r2scan+rvv10 (spin) | 500 | Y2Cu3V4O16 | 12.216 | 64 | −48383.63414 | 7.5432 8.2585 | −2.000 | 0.0081 |
| Our DFT code | r2scan+rvv10 (spin) | 500 | Y2Cu3V4O16 | 12.220 | 64 | −48383.63500 | 7.5401 8.2565 | −1.984 | 0.0080 |
| Our DFT code | r2scan+rvv10 (spin) | 500 | Y2Cu3V4O16 | 12.220 | 64 | −48383.63507 | 7.5408 8.2555 | −1.960 | 0.0087 |
| Our DFT code | r2scan+rvv10 (spin) | 500 | Y2Cu3V4O16 | 11.887 | 64 | −48384.30722 | 7.9404 8.6640 | −2.193 | 0.0072 |
| Our DFT code | r2scan+rvv10 (spin) | 500 | Y2Cu3V4O16 | 11.884 | 64 | −48384.30734 | 7.9442 8.6680 | −2.162 | 0.0095 |
| Our DFT code | r2scan+rvv10 (spin) | 500 | Y2Cu3V4O16 | 12.107 | 64 | −48383.84427 | 7.6264 8.3668 | −2.163 | 0.0104 |
| Our DFT code | r2scan+rvv10 (spin) | 500 | Y2Cu3V4O16 | 12.102 | 64 | −48383.84476 | 7.6336 8.3753 | −2.134 | 0.0065 |
| Our DFT code | r2scan+rvv10 (spin) | 500 | Y2Cu3V4O16 | 11.937 | 64 | −48384.19005 | 7.8563 8.5800 | −2.292 | 0.0086 |
| Our DFT code | r2scan+rvv10 (spin) | 500 | Y2Cu3V4O16 | 12.046 | 64 | −48383.95596 | 7.6788 8.4399 | −2.211 | 0.0035 |
| Our DFT code | r2scan+rvv10 (spin) | 500 | Y2Cu3V4O16 | 12.045 | 64 | −48383.95612 | 7.6807 8.4418 | −2.194 | 0.0033 |

Further known sources of error: the choice of spin order or orbital filling.
